# A comparison of methods: Na4Li4In5Cu5P6 (part 2 of 2)

The nominal charges in Na4Li4In5Cu5P6 are Na +1, Li +1, In +1, Cu +1 and P -3.

VASP's OUTCAR for polymorph S16, relaxed in r2SCAN+D3(BJ)
  FREE ENERGIE OF THE ION-ELECTRON SYSTEM (eV)
  ---------------------------------------------------
  free  energy   TOTEN  =      -530.53598827 eV
  energy  without entropy=     -530.52360179  energy(sigma->0) =     -530.52979503
 Edisp (eV)   -7.92245
  in kB      -2.14203    -1.88273    -2.17276     0.00000     0.00000    -0.02244
  external pressure =       -2.07 kB  Pullay stress =        0.00 kB
 VOLUME and BASIS-vectors are now :
 -----------------------------------------------------------------------------
  energy-cutoff  :      600.00
  volume of cell :      869.95
      direct lattice vectors                 reciprocal lattice vectors
     0.000000000 -4.007082673  0.000000000    -0.000000000 -0.249558115  0.000000000
   -14.158644881  0.000000000 -0.016306712    -0.070626160 -0.000000000 -0.001795755
     0.389864379 -0.000000000-15.333174388     0.000075110  0.000000000 -0.065216158
  length of vectors
     4.007082673 14.158654271 15.338129972     0.249558115  0.070648986  0.065216201

VASP's OUTCAR for polymorph S16, relaxed in r2SCAN+D4
  FREE ENERGIE OF THE ION-ELECTRON SYSTEM (eV)
  ---------------------------------------------------
  free  energy   TOTEN  =      -526.77018499 eV
  energy  without entropy=     -526.75689212  energy(sigma->0) =     -526.76353856
  Edisp (eV):   -4.06184
  in kB      -2.68929    -2.75789    -2.54358     0.00000     0.00000    -0.08867
  external pressure =       -2.66 kB  Pullay stress =        0.00 kB
 VOLUME and BASIS-vectors are now :
 -----------------------------------------------------------------------------
  energy-cutoff  :      600.00
  volume of cell :      883.42
      direct lattice vectors                 reciprocal lattice vectors
    -0.000000000 -4.024082071  0.000000000    -0.000000000 -0.248503878  0.000000000
   -14.235623997  0.000000000 -0.023029743    -0.070243302  0.000000000 -0.001856876
     0.407645683 -0.000000000-15.420727896     0.000104903 -0.000000000 -0.064845009
  length of vectors
     4.024082071 14.235642625 15.426114995     0.248503878  0.070267841  0.064845094

VASP's OUTCAR for polymorph S16, relaxed in r2SCAN+rVV10
  FREE ENERGIE OF THE ION-ELECTRON SYSTEM (eV)
  ---------------------------------------------------
  free  energy   TOTEN  =      -511.17374509 eV
  energy  without entropy=     -511.15645046  energy(sigma->0) =     -511.16509777
  in kB      -5.52960    -0.74941    -6.18618     0.00000     0.00000     1.16169
  external pressure =       -4.16 kB  Pullay stress =        0.00 kB
 VOLUME and BASIS-vectors are now :
 -----------------------------------------------------------------------------
  energy-cutoff  :      600.00
  volume of cell :      886.66
      direct lattice vectors                 reciprocal lattice vectors
     0.000000000 -4.011843450  0.000000000    -0.000000000 -0.249261970  0.000000000
   -14.276270646  0.000000000 -0.000751505    -0.070046200 -0.000000000 -0.001982398
     0.438131730 -0.000000000-15.480981884     0.000003400  0.000000000 -0.064595290
  length of vectors
     4.011843450 14.276270666 15.487180489     0.249261970  0.070074247  0.064595290

VASP's OUTCAR for polymorph S21, relaxed in r2SCAN+D3(BJ)
  FREE ENERGIE OF THE ION-ELECTRON SYSTEM (eV)
  ---------------------------------------------------
  free  energy   TOTEN  =      -530.60206555 eV
  energy  without entropy=     -530.58044966  energy(sigma->0) =     -530.59125761
 Edisp (eV)   -8.04419
  in kB      -3.96708    -4.12211    -4.12497     0.00000     0.00000     0.05280
  external pressure =       -4.07 kB  Pullay stress =        0.00 kB
 VOLUME and BASIS-vectors are now :
 -----------------------------------------------------------------------------
  energy-cutoff  :      600.00
  volume of cell :      857.26
      direct lattice vectors                 reciprocal lattice vectors
     0.000000000 -4.004769304  0.000000000     0.000000000 -0.249702273  0.000000000
   -14.005837098  0.000000000  0.008437153    -0.071400303  0.000000000 -0.002490483
     0.533110931  0.000000000-15.283895363    -0.000039415  0.000000000 -0.065429721
  length of vectors
     4.004769304 14.005839639 15.293190142     0.249702273  0.071443725  0.065429733

VASP's OUTCAR for polymorph S21, relaxed in r2SCAN+D4
  FREE ENERGIE OF THE ION-ELECTRON SYSTEM (eV)
  ---------------------------------------------------
  free  energy   TOTEN  =      -526.75353844 eV
  energy  without entropy=     -526.73219729  energy(sigma->0) =     -526.74286787
  Edisp (eV):   -4.14703
  in kB      -0.29469     0.10677    -0.39170     0.00000     0.00000     0.05768
  external pressure =       -0.19 kB  Pullay stress =        0.00 kB
 VOLUME and BASIS-vectors are now :
 -----------------------------------------------------------------------------
  energy-cutoff  :      600.00
  volume of cell :      864.00
      direct lattice vectors                 reciprocal lattice vectors
     0.000000000 -4.012672281  0.000000000    -0.000000000 -0.249210484  0.000000000
   -14.049992188  0.000000000 -0.000106258    -0.071174398 -0.000000000 -0.002497388
     0.537730545 -0.000000000-15.325069337     0.000000493  0.000000000 -0.065252542
  length of vectors
     4.012672281 14.049992188 15.334500459     0.249210484  0.071218199  0.065252542

VASP's OUTCAR for polymorph S21, relaxed in r2SCAN+rVV10
  FREE ENERGIE OF THE ION-ELECTRON SYSTEM (eV)
  ---------------------------------------------------
  free  energy   TOTEN  =      -511.19142553 eV
  energy  without entropy=     -511.17010058  energy(sigma->0) =     -511.18076306
  in kB      -1.31342     5.23340    -2.86642     0.00000     0.00000     0.78890
  external pressure =        0.35 kB  Pullay stress =        0.00 kB
 VOLUME and BASIS-vectors are now :
 -----------------------------------------------------------------------------
  energy-cutoff  :      600.00
  volume of cell :      862.88
      direct lattice vectors                 reciprocal lattice vectors
     0.000000000 -3.989881392  0.000000000     0.000000000 -0.250634017  0.000000000
   -14.058107160 -0.000000000  0.004862160    -0.071134188 -0.000000000 -0.002474811
     0.535221474  0.000000000-15.384023301    -0.000022482 -0.000000000 -0.065003284
  length of vectors
     3.989881392 14.058108001 15.393330860     0.250634017  0.071177225  0.065003288

VASP's OUTCAR for InP, relaxed in r2SCAN+D3(BJ)
  FREE ENERGIE OF THE ION-ELECTRON SYSTEM (eV)
  ---------------------------------------------------
  free  energy   TOTEN  =       -32.61647588 eV
  energy  without entropy=      -32.61647588  energy(sigma->0) =      -32.61647588
 Edisp (eV)   -0.29796
  in kB      -0.98512    -0.98512    -0.98512     0.00000     0.00000    -0.00000
  external pressure =       -0.99 kB  Pullay stress =        0.00 kB
 VOLUME and BASIS-vectors are now :
 -----------------------------------------------------------------------------
  energy-cutoff  :      600.00
  volume of cell :       50.81
      direct lattice vectors                 reciprocal lattice vectors
     0.000000000  2.939760122  2.939760122    -0.170081904  0.170081904  0.170081904
     2.939760122 -0.000000000  2.939760122     0.170081904 -0.170081904  0.170081904
     2.939760122  2.939760122  0.000000000     0.170081904  0.170081904 -0.170081904
  length of vectors
     4.157448635  4.157448635  4.157448635     0.294590500  0.294590500  0.294590500

VASP's OUTCAR for InP, relaxed in r2SCAN+D4
  FREE ENERGIE OF THE ION-ELECTRON SYSTEM (eV)
  ---------------------------------------------------
  free  energy   TOTEN  =       -32.55492361 eV
  energy  without entropy=      -32.55492361  energy(sigma->0) =      -32.55492361
  Edisp (eV):   -0.23549
  in kB      -1.01928    -1.01928    -1.01928    -0.00000     0.00000    -0.00000
  external pressure =       -1.02 kB  Pullay stress =        0.00 kB
 VOLUME and BASIS-vectors are now :
 -----------------------------------------------------------------------------
  energy-cutoff  :      600.00
  volume of cell :       51.00
      direct lattice vectors                 reciprocal lattice vectors
     0.000000000  2.943468473  2.943468473    -0.169867625  0.169867625  0.169867625
     2.943468473 -0.000000000  2.943468473     0.169867625 -0.169867625  0.169867625
     2.943468473  2.943468473  0.000000000     0.169867625  0.169867625 -0.169867625
  length of vectors
     4.162693036  4.162693036  4.162693036     0.294219358  0.294219358  0.294219358

VASP's OUTCAR for InP, relaxed in r2SCAN+rVV10
  FREE ENERGIE OF THE ION-ELECTRON SYSTEM (eV)
  ---------------------------------------------------
  free  energy   TOTEN  =       -31.80353204 eV
  energy  without entropy=      -31.80353204  energy(sigma->0) =      -31.80353204
  in kB      -0.91369    -0.91369    -0.91369    -0.00000    -0.00000     0.00000
  external pressure =       -0.91 kB  Pullay stress =        0.00 kB
 VOLUME and BASIS-vectors are now :
 -----------------------------------------------------------------------------
  energy-cutoff  :      600.00
  volume of cell :       50.99
      direct lattice vectors                 reciprocal lattice vectors
     0.000000000  2.943188271  2.943188271    -0.169883797  0.169883797  0.169883797
     2.943188271  0.000000000  2.943188271     0.169883797 -0.169883797  0.169883797
     2.943188271  2.943188271  0.000000000     0.169883797  0.169883797 -0.169883797
  length of vectors
     4.162296769  4.162296769  4.162296769     0.294247369  0.294247369  0.294247369

VASP's OUTCAR for In3Cu7, relaxed in r2SCAN+D3(BJ)
  FREE ENERGIE OF THE ION-ELECTRON SYSTEM (eV)
  ---------------------------------------------------
  free  energy   TOTEN  =      -586.46958020 eV
  energy  without entropy=     -586.42748150  energy(sigma->0) =     -586.44853085
 Edisp (eV)  -10.01309
  in kB     -15.45905   -13.10778    -3.30629     1.64956    -4.14562    -0.29814
  external pressure =      -10.62 kB  Pullay stress =        0.00 kB
 VOLUME and BASIS-vectors are now :
 -----------------------------------------------------------------------------
  energy-cutoff  :      600.00
  volume of cell :      562.48
      direct lattice vectors                 reciprocal lattice vectors
     6.643314254 -0.001364840 -0.000225983     0.150528065  0.000691785  0.019009844
    -0.041300957  9.009793028 -0.000835552     0.000023919  0.110993493  0.032804714
    -1.174042223 -2.777267786  9.397635194     0.000003622  0.000009885  0.106413123
  length of vectors
     6.643314398  9.009887728  9.869505496     0.151725249  0.115739817  0.106413123

VASP's OUTCAR for In3Cu7, relaxed in r2SCAN+D4
  FREE ENERGIE OF THE ION-ELECTRON SYSTEM (eV)
  ---------------------------------------------------
  free  energy   TOTEN  =      -583.51082140 eV
  energy  without entropy=     -583.46847195  energy(sigma->0) =     -583.48964668
  Edisp (eV):   -6.96179
  in kB      -6.82092    -7.46709    -7.85326    -0.06018     0.65313    -0.07903
  external pressure =       -7.38 kB  Pullay stress =        0.00 kB
 VOLUME and BASIS-vectors are now :
 -----------------------------------------------------------------------------
  energy-cutoff  :      600.00
  volume of cell :      567.27
      direct lattice vectors                 reciprocal lattice vectors
     6.624265186  0.011488829 -0.012131349     0.150994299  0.000477534  0.019104332
    -0.023287574  9.020356735 -0.041416652    -0.000132129  0.111011462  0.032983473
    -1.194131599 -2.826616849  9.508673984     0.000192066  0.000484139  0.105335174
  length of vectors
     6.624286257  9.020481876  9.991526111     0.152198823  0.115807908  0.105336461

VASP's OUTCAR for In3Cu7, relaxed in r2SCAN+rVV10
  FREE ENERGIE OF THE ION-ELECTRON SYSTEM (eV)
  ---------------------------------------------------
  free  energy   TOTEN  =      -563.91624431 eV
  energy  without entropy=     -563.87371306  energy(sigma->0) =     -563.89497869
  in kB     -14.33821   -12.02362    -2.30184     1.50366    -4.09403    -0.32144
  external pressure =       -9.55 kB  Pullay stress =        0.00 kB
 VOLUME and BASIS-vectors are now :
 -----------------------------------------------------------------------------
  energy-cutoff  :      600.00
  volume of cell :      568.89
      direct lattice vectors                 reciprocal lattice vectors
     6.668348486 -0.011569518  0.006729448     0.149943460  0.000319881  0.019088454
    -0.023941910  9.044836765  0.036496689     0.000158167  0.110427092  0.033119905
    -1.193127470 -2.823457493  9.419559533    -0.000107734 -0.000428085  0.106020114
  length of vectors
     6.668361919  9.044942086  9.905734055     0.151153937  0.115287014  0.106021033

VASP's OUTCAR for NaCu2P2, relaxed in r2SCAN+D3(BJ)
  FREE ENERGIE OF THE ION-ELECTRON SYSTEM (eV)
  ---------------------------------------------------
  free  energy   TOTEN  =       -46.18719480 eV
  energy  without entropy=      -46.18137247  energy(sigma->0) =      -46.18428363
 Edisp (eV)   -1.07115
  in kB      -5.41452    -5.41452    -2.91650     0.00000    -0.00000     0.00000
  external pressure =       -4.58 kB  Pullay stress =        0.00 kB
 VOLUME and BASIS-vectors are now :
 -----------------------------------------------------------------------------
  energy-cutoff  :      600.00
  volume of cell :       72.41
      direct lattice vectors                 reciprocal lattice vectors
    -3.923873800  0.000000000  0.000000000    -0.254850194  0.000000000 -0.106314681
    -0.000000000  3.923873800  0.000000000     0.000000000  0.254850194 -0.106314681
     1.961936900 -1.961936900 -4.703019316     0.000000000  0.000000000 -0.212629363
  length of vectors
     3.923873800  3.923873800  5.460474658     0.276136620  0.276136620  0.212629363

VASP's OUTCAR for NaCu2P2, relaxed in r2SCAN+D4
  FREE ENERGIE OF THE ION-ELECTRON SYSTEM (eV)
  ---------------------------------------------------
  free  energy   TOTEN  =       -45.76068127 eV
  energy  without entropy=      -45.75464944  energy(sigma->0) =      -45.75766535
  Edisp (eV):   -0.63525
  in kB      -5.24310    -5.24310    -2.70603     0.00000    -0.00000     0.00000
  external pressure =       -4.40 kB  Pullay stress =        0.00 kB
 VOLUME and BASIS-vectors are now :
 -----------------------------------------------------------------------------
  energy-cutoff  :      600.00
  volume of cell :       73.24
      direct lattice vectors                 reciprocal lattice vectors
    -3.941304772  0.000000000  0.000000000    -0.253723084  0.000000000 -0.106049136
    -0.000000000  3.941304772  0.000000000     0.000000000  0.253723084 -0.106049136
     1.970652386 -1.970652386 -4.714795580     0.000000000  0.000000000 -0.212098273
  length of vectors
     3.941304772  3.941304772  5.476882235     0.274994223  0.274994223  0.212098273

VASP's OUTCAR for NaCu2P2, relaxed in r2SCAN+rVV10
  FREE ENERGIE OF THE ION-ELECTRON SYSTEM (eV)
  ---------------------------------------------------
  free  energy   TOTEN  =       -43.99717761 eV
  energy  without entropy=      -43.99107904  energy(sigma->0) =      -43.99412833
  in kB      -5.53004    -5.53004    -3.02376     0.00000    -0.00000     0.00000
  external pressure =       -4.69 kB  Pullay stress =        0.00 kB
 VOLUME and BASIS-vectors are now :
 -----------------------------------------------------------------------------
  energy-cutoff  :      600.00
  volume of cell :       73.43
      direct lattice vectors                 reciprocal lattice vectors
     0.000000000 -3.943716167 -0.000000000     0.000000000 -0.253567944  0.105908367
    -3.943716167 -0.000000000 -0.000000000    -0.253567944  0.000000000 -0.105908367
     1.971858083 -1.971858083 -4.721062300     0.000000000  0.000000000 -0.211816735
  length of vectors
     3.943716167  3.943716167  5.483144886     0.274796806  0.274796806  0.211816735

VASP's OUTCAR for Li3InP2, relaxed in r2SCAN+D3(BJ)
  FREE ENERGIE OF THE ION-ELECTRON SYSTEM (eV)
  ---------------------------------------------------
  free  energy   TOTEN  =      -116.21119475 eV
  energy  without entropy=     -116.21119475  energy(sigma->0) =     -116.21119475
 Edisp (eV)   -1.68440
  in kB      -1.87781    -1.87781    -1.45586     0.00000     0.00000     0.00000
  external pressure =       -1.74 kB  Pullay stress =        0.00 kB
 VOLUME and BASIS-vectors are now :
 -----------------------------------------------------------------------------
  energy-cutoff  :      600.00
  volume of cell :      210.89
      direct lattice vectors                 reciprocal lattice vectors
     0.000000000 -5.976330616  0.000000000     0.000000000 -0.167326754  0.084680273
    -5.976330616  0.000000000  0.000000000    -0.167326754  0.000000000 -0.084680273
     2.988165308 -2.988165308 -5.904562935    -0.000000000  0.000000000 -0.169360546
  length of vectors
     5.976330616  5.976330616  7.261000432     0.187533973  0.187533973  0.169360546

VASP's OUTCAR for Li3InP2, relaxed in r2SCAN+D4
  FREE ENERGIE OF THE ION-ELECTRON SYSTEM (eV)
  ---------------------------------------------------
  free  energy   TOTEN  =      -115.29923059 eV
  energy  without entropy=     -115.29923059  energy(sigma->0) =     -115.29923059
  Edisp (eV):   -0.75402
  in kB      -1.73193    -1.73193    -1.38111     0.00000     0.00000     0.00000
  external pressure =       -1.61 kB  Pullay stress =        0.00 kB
 VOLUME and BASIS-vectors are now :
 -----------------------------------------------------------------------------
  energy-cutoff  :      600.00
  volume of cell :      214.05
      direct lattice vectors                 reciprocal lattice vectors
     0.000000000 -6.007144998  0.000000000     0.000000000 -0.166468431  0.084291107
    -6.007144998 -0.000000000  0.000000000    -0.166468431 -0.000000000 -0.084291107
     3.003572499 -3.003572499 -5.931823861    -0.000000000 -0.000000000 -0.168582214
  length of vectors
     6.007144998  6.007144998  7.295850179     0.186592414  0.186592414  0.168582214

VASP's OUTCAR for Li3InP2, relaxed in r2SCAN+rVV10
  FREE ENERGIE OF THE ION-ELECTRON SYSTEM (eV)
  ---------------------------------------------------
  free  energy   TOTEN  =      -112.73960309 eV
  energy  without entropy=     -112.73960309  energy(sigma->0) =     -112.73960309
  in kB      -1.58101    -1.58101    -1.46264     0.00000    -0.00000     0.00000
  external pressure =       -1.54 kB  Pullay stress =        0.00 kB
 VOLUME and BASIS-vectors are now :
 -----------------------------------------------------------------------------
  energy-cutoff  :      600.00
  volume of cell :      214.28
      direct lattice vectors                 reciprocal lattice vectors
    -6.009359578 -0.000000000  0.000000000    -0.166407083  0.000000000 -0.084265250
     0.000000000  6.009359578  0.000000000    -0.000000000  0.166407083 -0.084265250
     3.004679789 -3.004679789 -5.933644027    -0.000000000  0.000000000 -0.168530501
  length of vectors
     6.009359578  6.009359578  7.298241754     0.186526003  0.186526003  0.168530501

VASP's OUTCAR for Na2LiInP2, relaxed in r2SCAN+D3(BJ)
  FREE ENERGIE OF THE ION-ELECTRON SYSTEM (eV)
  ---------------------------------------------------
  free  energy   TOTEN  =      -225.49286073 eV
  energy  without entropy=     -225.49286073  energy(sigma->0) =     -225.49286073
 Edisp (eV)   -3.35094
  in kB      -0.87045    -0.95769     0.66456     0.00000     0.00000     0.00000
  external pressure =       -0.39 kB  Pullay stress =        0.00 kB
 VOLUME and BASIS-vectors are now :
 -----------------------------------------------------------------------------
  energy-cutoff  :      600.00
  volume of cell :      486.93
      direct lattice vectors                 reciprocal lattice vectors
     0.000000000  0.000000000  5.854128003     0.000000000  0.000000000  0.170819634
     6.007009732 -6.923376463  0.000000000     0.083236090 -0.072219098  0.000000000
     6.007009732  6.923376463  0.000000000     0.083236090  0.072219098  0.000000000
  length of vectors
     5.854128003  9.166095546  9.166095546     0.170819634  0.110199114  0.110199114

VASP's OUTCAR for Na2LiInP2, relaxed in r2SCAN+D4
  FREE ENERGIE OF THE ION-ELECTRON SYSTEM (eV)
  ---------------------------------------------------
  free  energy   TOTEN  =      -223.53246452 eV
  energy  without entropy=     -223.53246452  energy(sigma->0) =     -223.53246452
  Edisp (eV):   -1.34964
  in kB      -1.01575    -1.18174     0.41230     0.00000     0.00000     0.00000
  external pressure =       -0.60 kB  Pullay stress =        0.00 kB
 VOLUME and BASIS-vectors are now :
 -----------------------------------------------------------------------------
  energy-cutoff  :      600.00
  volume of cell :      495.62
      direct lattice vectors                 reciprocal lattice vectors
     0.000000000  0.000000000  5.888756400    -0.000000000  0.000000000  0.169815141
     6.045786015 -6.960572677  0.000000000     0.082702232 -0.071833170  0.000000000
     6.045786015  6.960572677  0.000000000     0.082702232  0.071833170 -0.000000000
  length of vectors
     5.888756400  9.219604142  9.219604142     0.169815141  0.109542976  0.109542976

VASP's OUTCAR for Na2LiInP2, relaxed in r2SCAN+rVV10
  FREE ENERGIE OF THE ION-ELECTRON SYSTEM (eV)
  ---------------------------------------------------
  free  energy   TOTEN  =      -217.11983464 eV
  energy  without entropy=     -217.11983464  energy(sigma->0) =     -217.11983464
  in kB      -1.05394    -1.44990     0.42166     0.00000     0.00000     0.00000
  external pressure =       -0.69 kB  Pullay stress =        0.00 kB
 VOLUME and BASIS-vectors are now :
 -----------------------------------------------------------------------------
  energy-cutoff  :      600.00
  volume of cell :      494.36
      direct lattice vectors                 reciprocal lattice vectors
     0.000000000  0.000000000  5.882737749    -0.000000000  0.000000000  0.169988880
     6.036224076 -6.960886809  0.000000000     0.082833240 -0.071829928  0.000000000
     6.036224076  6.960886809  0.000000000     0.082833240  0.071829928 -0.000000000
  length of vectors
     5.882737749  9.213574022  9.213574022     0.169988880  0.109639793  0.109639793

VASP's OUTCAR for Cu3P, relaxed in r2SCAN+D3(BJ)
  FREE ENERGIE OF THE ION-ELECTRON SYSTEM (eV)
  ---------------------------------------------------
  free  energy   TOTEN  =      -256.87073878 eV
  energy  without entropy=     -256.86312628  energy(sigma->0) =     -256.86693253
 Edisp (eV)   -6.52154
  in kB     -13.86996   -13.86996   -10.06275     0.00000    -0.00000     0.00000
  external pressure =      -12.60 kB  Pullay stress =        0.00 kB
 VOLUME and BASIS-vectors are now :
 -----------------------------------------------------------------------------
  energy-cutoff  :      600.00
  volume of cell :      287.01
      direct lattice vectors                 reciprocal lattice vectors
     6.853260105 -0.000000000  0.000000000     0.145915956  0.084244616  0.000000000
    -3.426630053  5.935097350  0.000000000     0.000000000  0.168489233  0.000000000
     0.000000000  0.000000000  7.056199206     0.000000000  0.000000000  0.141719355
  length of vectors
     6.853260105  6.853260105  7.056199206     0.168489233  0.168489233  0.141719355

VASP's OUTCAR for Cu3P, relaxed in r2SCAN+D4
  FREE ENERGIE OF THE ION-ELECTRON SYSTEM (eV)
  ---------------------------------------------------
  free  energy   TOTEN  =      -255.05569108 eV
  energy  without entropy=     -255.04822420  energy(sigma->0) =     -255.05195764
  Edisp (eV):   -4.64928
  in kB     -13.93570   -13.93570    -9.92507    -0.00000     0.00000    -0.00000
  external pressure =      -12.60 kB  Pullay stress =        0.00 kB
 VOLUME and BASIS-vectors are now :
 -----------------------------------------------------------------------------
  energy-cutoff  :      600.00
  volume of cell :      290.22
      direct lattice vectors                 reciprocal lattice vectors
     6.880220550  0.000000000  0.000000000     0.145344178  0.083914500  0.000000000
    -3.440110275  5.958445780  0.000000000    -0.000000000  0.167829001  0.000000000
     0.000000000  0.000000000  7.079319066     0.000000000  0.000000000  0.141256524
  length of vectors
     6.880220550  6.880220550  7.079319066     0.167829001  0.167829001  0.141256524

VASP's OUTCAR for Cu3P, relaxed in r2SCAN+rVV10
  FREE ENERGIE OF THE ION-ELECTRON SYSTEM (eV)
  ---------------------------------------------------
  free  energy   TOTEN  =      -244.27136962 eV
  energy  without entropy=     -244.26373623  energy(sigma->0) =     -244.26755292
  in kB      -9.06457    -9.06457    -5.63511    -0.00000     0.00000    -0.00000
  external pressure =       -7.92 kB  Pullay stress =        0.00 kB
 VOLUME and BASIS-vectors are now :
 -----------------------------------------------------------------------------
  energy-cutoff  :      600.00
  volume of cell :      291.25
      direct lattice vectors                 reciprocal lattice vectors
     6.886804340 -0.000000000  0.000000000     0.145205229  0.083834278 -0.000000000
    -3.443402170  5.964147509  0.000000000     0.000000000  0.167668556 -0.000000000
     0.000000000  0.000000000  7.090990000    -0.000000000 -0.000000000  0.141024032
  length of vectors
     6.886804340  6.886804340  7.090990000     0.167668556  0.167668556  0.141024032
